# Phonons of CrPO4 in DFT: CrGaPRu3O9

Calculated with VASP (r²SCAN+rVV10) and phonopy.

## The displacements

| Run | Atom | Displacement (Å) | Energy above the undisplaced cell (meV) | Restoring force over displacement (eV/Å²) | Electronic steps |
| --- | --- | --- | --- | --- | --- |
| 1 | Cr 1 | 0.0093 −0.0139 0.0110 | 4.87 | 25.473 | 22 |
| 2 | Cr 1 | 0.0093 −0.0139 −0.0110 | 4.23 | 22.305 | 22 |
| 3 | P 17 | 0.0093 −0.0139 0.0110 | 12.40 | 63.172 | 22 |
| 4 | O 33 | 0.0093 −0.0139 0.0110 | 1.95 | 10.342 | 22 |
| 5 | O 33 | 0.0200 0.0000 0.0000 | 6.18 | 30.549 | 22 |
| 6 | O 65 | 0.0093 −0.0139 0.0110 | 2.15 | 11.621 | 22 |
| 7 | O 65 | 0.0093 −0.0139 −0.0110 | 8.58 | 44.364 | 22 |
| 8 | P 17 | −0.0093 0.0139 −0.0110 | 12.08 | 61.556 | 22 |
| 9 | O 33 | −0.0093 0.0139 −0.0110 | 1.78 | 10.537 | 22 |
| 10 | O 33 | −0.0200 −0.0000 0.0000 | 5.64 | 29.076 | 22 |
| 11 | O 65 | −0.0093 0.0139 −0.0110 | 2.06 | 11.674 | 22 |
| 12 | O 65 | −0.0093 0.0139 0.0110 | 8.15 | 41.502 | 22 |
| 13 | Cr 1 | −0.0093 0.0139 −0.0110 | 4.87 | 25.475 | 22 |
| 14 | Cr 1 | −0.0093 0.0139 0.0110 | 4.23 | 22.304 | 22 |

## The run that the report quotes

```
DAV:  16    -0.101194590606E+04   -0.46057E-03   -0.10720E-03 27000   0.209E-01    0.113E-01
DAV:  17    -0.101194588658E+04    0.19474E-04   -0.28453E-04 26872   0.804E-02    0.686E-02
DAV:  18    -0.101194585564E+04    0.30949E-04   -0.21318E-04 25480   0.861E-02    0.166E-02
DAV:  19    -0.101194586960E+04   -0.13962E-04   -0.52997E-06 12712   0.277E-02    0.791E-03
DAV:  20    -0.101194587428E+04   -0.46832E-05   -0.78035E-06 13352   0.215E-02    0.496E-03
DAV:  21    -0.101194586693E+04    0.73543E-05   -0.32709E-06 12320   0.124E-02    0.182E-03
DAV:  22    -0.101194586769E+04   -0.76179E-06   -0.15722E-06 11976   0.126E-02
   1 F= -.10119459E+04 E0= -.10119459E+04  d E =-.579171E-61  mag=    48.0000
```

```
  FREE ENERGIE OF THE ION-ELECTRON SYSTEM (eV)
  ---------------------------------------------------
  free  energy   TOTEN  =     -1011.94586769 eV

  energy  without entropy=    -1011.94586769  energy(sigma->0) =    -1011.94586769
 POSITION                                       TOTAL-FORCE (eV/Angst)
 -----------------------------------------------------------------------------------
      6.47992     -7.51194     -4.58884        -0.006153      0.003881     -0.012970
      3.89623     -3.64782      1.52961        -0.008658      0.001680      0.002547
      6.47992     -7.51194      1.52961         0.000766     -0.002318      0.006066
      9.06361    -11.37606      1.52961        -0.019038      0.002484     -0.014043
     14.23100    -11.37606      1.52961        -0.003335      0.001906     -0.000469
     11.64730     -7.51194     -4.58884        -0.008040      0.004676     -0.002601
      9.06361     -3.64782      1.52961        -0.011091     -0.002656     -0.001158
     11.64730     -7.51194      1.52961        -0.013168     -0.001124      0.001885
      9.02222     -7.94454     -1.52961         0.030479     -0.074142      0.070162
     11.60591    -11.80865     -1.52961         0.001356     -0.000670      0.000669
      9.02222     -7.94454      4.58884         0.009383     -0.001025     -0.001926
      6.43853     -4.08042     -1.52961         0.011808      0.005120     -0.000496
     11.60591     -4.08042     -1.52961         0.010263      0.000011     -0.002839
     14.18961     -7.94454     -1.52961        -0.012776     -0.007693      0.001173
     16.77330    -11.80865     -1.52961         0.021936      0.009529      0.012294
     14.18961     -7.94454      4.58884         0.006876     -0.000240     -0.000757
      6.47992     -7.94454     -1.52961         0.232353     -0.228047      0.071508
      9.06361    -11.80865     -1.52961        -0.024323      0.012956      0.012333
      6.47992     -7.94454      4.58884        -0.008371     -0.002952     -0.001916
      3.89623     -4.08042     -1.52961        -0.019297      0.005287     -0.002861
      9.06361     -4.08042     -1.52961        -0.008109     -0.001997     -0.000473
     11.64730     -7.94454     -1.52961        -0.016687     -0.001518      0.001206
     14.23100    -11.80865     -1.52961        -0.005813     -0.003385      0.000651
     11.64730     -7.94454      4.58884        -0.012949      0.000081     -0.000788
      9.02222     -7.51194     -4.58884         0.018845     -0.000289     -0.003860
      6.43853     -3.64782      1.52961         0.009131      0.003270      0.001982
      9.02222     -7.51194      1.52961         0.011988     -0.006568     -0.003094
     11.60591    -11.37606      1.52961         0.001257      0.007900     -0.003660
     16.77330    -11.37606      1.52961         0.026613     -0.000522     -0.011726
     14.18961     -7.51194     -4.58884        -0.007897      0.012278     -0.014510
     11.60591     -3.64782      1.52961         0.016152     -0.001209      0.000306
     14.18961     -7.51194      1.52961        -0.002876      0.006487      0.013892
      7.75107     -5.77653     -3.31477         0.003777      0.013530     -0.008114
     10.33476     -9.64064     -3.31477         0.000674      0.003289      0.000467
      7.75107     -5.77653      2.80368         0.001360      0.001571     -0.000723
     10.33476     -9.64064      2.80368        -0.002665     -0.000572     -0.010150
     15.50215     -9.64064      2.80368         0.003076     -0.002410     -0.004551
     12.91845     -5.77653     -3.31477        -0.002501      0.008268     -0.007098
     15.50215     -9.64064     -3.31477        -0.000478     -0.012359     -0.014971
     12.91845     -5.77653      2.80368        -0.001657      0.002637     -0.000797
      7.75107     -9.67995     -0.25554         0.035911     -0.387672      0.588539
     10.33476    -13.54407     -0.25554        -0.004183      0.005918     -0.007245
      2.58369     -1.95171     -0.25554         0.000534     -0.002249     -0.006019
      5.16738     -5.81583     -0.25554        -0.004388      0.010415     -0.003434
     10.33476     -5.81583     -0.25554         0.000068     -0.006226     -0.002394
     12.91845     -9.67995     -0.25554        -0.003782     -0.008052      0.000979
     15.50215    -13.54407     -0.25554         0.003441      0.001572     -0.004924
      7.75107     -1.95171     -0.25554        -0.000740     -0.000360     -0.004220
      7.75107     -9.67995     -2.80368         0.039869     -0.051695      0.126690
      5.16738     -5.81583      3.31477        -0.002984      0.004779      0.007657
      7.75107     -9.67995      3.31477         0.000580     -0.005359     -0.002726
      5.16738     -5.81583     -2.80368        -0.004898      0.012383      0.004182
     10.33476     -5.81583     -2.80368         0.000543     -0.004167      0.003271
     12.91845     -9.67995     -2.80368        -0.003754     -0.007425      0.001717
     10.33476     -5.81583      3.31477         0.002203      0.000440      0.005342
     12.91845     -9.67995      3.31477        -0.000721     -0.000712      0.003128
     12.91846    -13.50476      0.25554         0.001357      0.007862     -0.003516
      5.16738     -1.91241      0.25554         0.000082      0.004011      0.003889
      7.75107     -5.77653      0.25554         0.003801      0.004089      0.010033
     10.33476     -9.64064      0.25554        -0.015072     -0.001306     -0.005198
     15.50215     -9.64064      0.25554         0.015205     -0.016978      0.010338
     18.08584    -13.50476      0.25554        -0.001596      0.037460     -0.015878
     10.33476     -1.91241      0.25554         0.000301      0.002138     -0.001615
     12.91845     -5.77653      0.25554        -0.002510      0.004725      0.003343
      7.76036     -8.89294     -1.51862        -0.423725      0.843567     -0.878782
     10.33476    -12.74317     -1.52961         0.023983     -0.014656      0.000208
      7.75107     -8.87905      4.58884        -0.002466      0.006979      0.008234
      5.16738     -5.01493     -1.52961         0.010427     -0.023533      0.000335
     10.33476     -5.01493     -1.52961        -0.004490      0.004381      0.000229
     12.91845     -8.87905     -1.52961         0.023306      0.017227     -0.002696
     15.50215    -12.74317     -1.52961        -0.017887     -0.004532      0.000231
     12.91845     -8.87905      4.58884         0.004078     -0.000083      0.000311
      7.75107     -6.57743     -4.58884        -0.013976     -0.014092      0.021465
      5.16738     -2.71331      1.52961         0.000755     -0.007342     -0.005082
      7.75107     -6.57743      1.52961        -0.014131      0.009606     -0.008282
     10.33476    -10.44155      1.52961         0.024114     -0.011386      0.019688
     15.50215    -10.44155      1.52961        -0.026723      0.007203     -0.000218
     12.91845     -6.57743     -4.58884         0.012175     -0.026166      0.020760
     10.33476     -2.71331      1.52961        -0.003457      0.011032      0.014557
     12.91845     -6.57743      1.52961         0.012260     -0.009758      0.000103
      0.00000      0.00000      0.00000         0.004020     -0.004956      0.010487
      2.58369     -3.86412      0.00000         0.001146     -0.002660      0.000661
      5.16738     -7.72824      0.00000         0.041025      0.003051     -0.068357
      7.75107    -11.59236      0.00000        -0.003780     -0.122137      0.045273
     12.91845    -11.59236      0.00000         0.002628     -0.001942      0.001085
      5.16738      0.00000      0.00000        -0.004032     -0.003019      0.003522
      7.75107     -3.86412      0.00000        -0.001319     -0.004703     -0.001072
     10.33476     -7.72824      0.00000         0.017530      0.024437     -0.008070
      5.16738     -7.72824     -3.05923         0.063430     -0.022264      0.058004
      2.58369     -3.86412      3.05923        -0.003490     -0.001726     -0.027427
      5.16738     -7.72824      3.05923        -0.003516      0.000659     -0.004587
      2.58369     -3.86412     -3.05923         0.001212     -0.006408      0.017109
      7.75107     -3.86412     -3.05923        -0.001151     -0.010790      0.004937
     10.33476     -7.72824     -3.05923        -0.005526     -0.001123     -0.002151
      7.75107     -3.86412      3.05923         0.002477      0.003812     -0.005174
     10.33476     -7.72824      3.05923         0.003620      0.002580      0.002173
 -----------------------------------------------------------------------------------
    total drift:                                0.000524     -0.001680      0.000049
```

## Frequencies at the wave vectors that the supercell holds, in THz

(0.500, 0.000, 0.000): 3.95 4.50 5.32 5.67 6.48 7.58 8.09 8.25 8.72 8.96 9.42 9.65 10.36 10.42 10.60 12.29 12.45 12.74 14.45 14.85 15.13 16.18 16.26 16.29 16.66 17.80 19.39 21.05 26.77 27.31 27.38 29.80 32.02 33.98 34.17 35.44

(0.500, 0.500, 0.000): 4.16 4.26 6.18 6.46 6.65 6.71 6.97 7.36 7.51 8.43 8.60 9.75 9.76 11.01 11.17 11.52 11.59 13.41 14.40 14.71 15.06 15.71 16.24 17.30 17.40 17.51 20.59 20.82 25.99 26.86 28.40 28.61 31.94 34.22 35.18 35.19

(−0.250, 0.250, 0.500): 4.45 4.45 4.49 4.49 5.80 5.80 7.01 7.01 9.32 9.32 9.64 9.64 10.66 10.66 11.09 11.09 13.41 13.41 14.87 14.87 15.00 15.00 16.47 16.47 16.90 16.90 21.10 21.10 26.34 26.34 28.17 28.17 32.40 32.40 35.69 35.69

(−0.250, −0.250, 0.500): 5.00 5.00 5.13 5.13 7.51 7.51 8.17 8.17 8.46 8.46 10.16 10.16 10.38 10.38 10.92 10.92 12.37 12.37 14.72 14.72 15.64 15.64 16.68 16.68 16.74 16.74 20.40 20.40 27.20 27.20 28.34 28.34 32.28 32.28 35.35 35.35
